# More states and competing phases in DFT: BaSrHgPbO4

DFT here is VASP in r²SCAN+rVV10.

S2, as DFT relaxed it:
P-1; a 7.151, b 7.434, c 7.489, α 62.8, β 63.5, γ 80.3
Ba 2i 0.760 0.914 0.529
Sr 2i 0.240 0.601 0.985
Hg 2i 0.775 0.896 0.034
Pb 2i 0.231 0.576 0.472
O 2i 0.939 0.755 0.840
O 2i 0.995 0.311 0.690
O 2i 0.406 0.444 0.251
O 2i 0.616 0.037 0.225
Ba has 6 O at 2.55–2.93 Å; Sr has 6 O at 2.43–2.69 Å; Hg has 2 O at 1.99–2.01 Å; Pb has 3 O at 2.12–2.26 Å.

The relaxation of S2 on the coarser k-mesh, printed by the script:
step   energy/eV  volume/Å³  force/(eV/Å)  pressure/GPa  cycles
   1  -380.03765    315.331        0.4404         0.932      10
   2  -380.02696    321.658        0.4335         0.189      12
   3  -380.05564    316.502        0.0168        -0.001      13

VASP's OSZICAR for S2, on the final 4×4×4 k-mesh:
       N       E                     dE             d eps       ncg     rms          rms(c)
DAV:   1    -0.380088182119E+03   -0.38009E+03   -0.42516E+00 10616   0.174E+01    0.142E+01
DAV:   2    -0.380059738820E+03    0.28443E-01   -0.32590E-01 12552   0.511E+00    0.910E+00
DAV:   3    -0.380060093924E+03   -0.35510E-03   -0.11975E-01 12936   0.253E+00    0.214E+00
DAV:   4    -0.380055312500E+03    0.47814E-02   -0.27469E-02 12584   0.151E+00    0.838E-01
DAV:   5    -0.380055565244E+03   -0.25274E-03   -0.20591E-03 12984   0.324E-01    0.401E-01
DAV:   6    -0.380055617756E+03   -0.52512E-04   -0.31271E-04 13632   0.135E-01    0.200E-01
DAV:   7    -0.380055617742E+03    0.13722E-07   -0.63913E-05 11872   0.705E-02    0.919E-02
DAV:   8    -0.380055617171E+03    0.57109E-06   -0.35230E-05  9600   0.414E-02
   1 F= -.38005562E+03 E0= -.38005562E+03  d E =-.188779E-26

S3, as DFT relaxed it:
Cm; a 38.873, b 3.807, c 6.270, α 90.0, β 93.8, γ 90.0
Ba 2a 0.108 0.000 0.399
Ba 2a 0.266 0.000 0.749
Ba 2a 0.441 0.000 0.727
Sr 2a 0.020 0.500 0.403
Sr 2a 0.186 0.000 0.071
Sr 2a 0.353 0.500 0.736
Hg 2a 0.020 0.000 0.916
Hg 2a 0.187 0.500 0.570
Hg 2a 0.353 0.000 0.236
Pb 2a 0.102 0.500 0.897
Pb 2a 0.271 0.500 0.249
Pb 2a 0.436 0.500 0.227
O 2a 0.133 0.000 0.820
O 2a 0.045 0.000 0.201
O 2a 0.078 0.500 0.582
O 2a 0.160 0.500 0.288
O 2a 0.295 0.500 0.562
O 2a 0.213 0.500 0.855
O 2a 0.239 0.000 0.328
O 2a 0.329 0.000 0.951
O 2a 0.467 0.000 0.146
O 2a 0.378 0.000 0.523
O 2a 0.411 0.500 0.914
O 2a 0.493 0.500 0.631
Ba has 6 O at 2.54–2.90 Å; Sr has 6 O at 2.44–2.63 Å; Hg has 2 O at 1.98–2.00 Å; Pb has 3 O at 2.12–2.33 Å.

The relaxation of S3 on the coarser k-mesh, printed by the script:
step   energy/eV  volume/Å³  force/(eV/Å)  pressure/GPa  cycles
   1  -570.10132    460.566        0.2974         0.943      10
   2  -570.08958    469.794        0.2901         0.096      12
   3  -570.12924     462.95        0.0319         0.031      13

VASP's OSZICAR for S3, on the final 6×4×2 k-mesh:
       N       E                     dE             d eps       ncg     rms          rms(c)
DAV:   1    -0.571424006600E+03   -0.57142E+03   -0.13315E+01 12644   0.240E+01    0.214E+01
DAV:   2    -0.570081874461E+03    0.13421E+01   -0.51725E+00 12020   0.210E+01    0.982E+00
DAV:   3    -0.570151114713E+03   -0.69240E-01   -0.10898E+00 13132   0.517E+00    0.375E+00
DAV:   4    -0.570138496409E+03    0.12618E-01   -0.83699E-02 13140   0.250E+00    0.202E+00
DAV:   5    -0.570139650501E+03   -0.11541E-02   -0.14805E-02 12484   0.709E-01    0.727E-01
DAV:   6    -0.570139746817E+03   -0.96316E-04   -0.19096E-03 13548   0.303E-01    0.272E-01
DAV:   7    -0.570139660119E+03    0.86698E-04   -0.44129E-04 13732   0.150E-01    0.950E-02
DAV:   8    -0.570139659229E+03    0.89024E-06   -0.10386E-04 11580   0.548E-02    0.560E-02
DAV:   9    -0.570139664389E+03   -0.51601E-05   -0.17037E-05  7236   0.372E-02
   1 F= -.57013966E+03 E0= -.57013966E+03  d E =-.157039E-37

S5, as DFT relaxed it:
P-1; a 7.142, b 7.776, c 12.158, α 81.0, β 77.5, γ 74.5
Ba 2i 0.767 0.946 0.471
Ba 2i 0.275 0.937 0.960
Sr 2i 0.724 0.555 0.036
Sr 2i 0.217 0.556 0.542
Hg 2i 0.012 0.210 0.215
Hg 2i 0.479 0.328 0.283
Pb 2i 0.002 0.705 0.225
Pb 2i 0.495 0.790 0.276
O 2i 0.996 0.840 0.619
O 2i 0.733 0.939 0.259
O 2i 0.520 0.637 0.883
O 2i 0.763 0.556 0.246
O 2i 0.515 0.705 0.550
O 2i 0.506 0.834 0.099
O 2i 0.987 0.739 0.952
O 2i 0.004 0.654 0.402
Ba has 6 O at 2.51–2.93 Å; Sr has 6 O at 2.43–2.71 Å; Hg has 2 O at 1.99–2.01 Å; Pb has 3 O at 2.12–2.28 Å.

The relaxation of S5 on the coarser k-mesh, printed by the script:
step   energy/eV  volume/Å³  force/(eV/Å)  pressure/GPa  cycles
   1  -760.08255    630.141        0.4573         0.936      12
   2  -760.05642    642.779        0.4452         0.211      12
   3  -760.12393     632.42        0.0291        -0.064      14
   4  -760.12525    631.519         0.039        -0.042      17

VASP's OSZICAR for S5, on the final 4×3×2 k-mesh:
       N       E                     dE             d eps       ncg     rms          rms(c)
DAV:   1    -0.760178349067E+03   -0.76018E+03   -0.79471E+00  7736   0.164E+01    0.178E+01
DAV:   2    -0.760073854819E+03    0.10449E+00   -0.94738E-01  8320   0.793E+00    0.100E+01
DAV:   3    -0.760081017534E+03   -0.71627E-02   -0.33345E-01  9674   0.294E+00    0.167E+00
DAV:   4    -0.760071699987E+03    0.93175E-02   -0.74936E-02  9592   0.215E+00    0.865E-01
DAV:   5    -0.760072073263E+03   -0.37328E-03   -0.85982E-03  9214   0.533E-01    0.238E-01
DAV:   6    -0.760072107235E+03   -0.33973E-04   -0.96157E-04 10184   0.175E-01    0.180E-01
DAV:   7    -0.760072140120E+03   -0.32885E-04   -0.16535E-04  8196   0.760E-02    0.102E-01
DAV:   8    -0.760072143175E+03   -0.30551E-05   -0.15117E-05  4432   0.353E-02
   1 F= -.76007214E+03 E0= -.76007214E+03  d E =-.214568E-42

S7, as DFT relaxed it:
P2/m; a 6.257, b 3.813, c 12.981, α 90.0, β 95.6, γ 90.0
Ba 2m 0.096 0.000 0.763
Sr 1f 0.000 0.500 0.500
Sr 1d 0.500 0.000 0.000
Hg 1g 0.500 0.000 0.500
Hg 1b 0.000 0.500 0.000
Pb 2n 0.590 0.500 0.747
O 2m 0.762 0.000 0.426
O 2m 0.700 0.000 0.841
O 2n 0.880 0.500 0.674
O 2n 0.257 0.500 0.919
Ba has 6 O at 2.54–2.89 Å; Sr has 6 O at 2.45–2.60 Å; Hg has 2 O at 1.98–2.00 Å; Pb has 3 O at 2.13–2.33 Å.

The relaxation of S7 on the coarser k-mesh, printed by the script:
step   energy/eV  volume/Å³  force/(eV/Å)  pressure/GPa  cycles
   1   -380.0591    307.366        0.2998         0.928      10
   2   -380.0477    313.518        0.2919         0.125      11
   3  -380.07915    308.515        0.0311         0.009      13
   4  -380.07995    308.177        0.0061        -0.009      16

VASP's OSZICAR for S7, on the final 6×4×2 k-mesh:
       N       E                     dE             d eps       ncg     rms          rms(c)
DAV:   1    -0.380150550842E+03   -0.38015E+03   -0.46006E+00  7304   0.185E+01    0.146E+01
DAV:   2    -0.380079983158E+03    0.70568E-01   -0.41423E-01  8024   0.724E+00    0.902E+00
DAV:   3    -0.380082095245E+03   -0.21121E-02   -0.14772E-01  8696   0.300E+00    0.127E+00
DAV:   4    -0.380079362508E+03    0.27327E-02   -0.23949E-02  8184   0.150E+00    0.699E-01
DAV:   5    -0.380079611075E+03   -0.24857E-03   -0.20402E-03  8968   0.314E-01    0.464E-01
DAV:   6    -0.380079684157E+03   -0.73082E-04   -0.28332E-04  9152   0.130E-01    0.271E-01
DAV:   7    -0.380079681354E+03    0.28027E-05   -0.88756E-05  8456   0.875E-02    0.117E-01
DAV:   8    -0.380079680902E+03    0.45186E-06   -0.18754E-05  5488   0.398E-02
   1 F= -.38007968E+03 E0= -.38007968E+03  d E =-.163209E-65

S26, as DFT relaxed it:
P-1; a 7.169, b 7.436, c 7.461, α 62.7, β 80.7, γ 63.4
Ba 2i 0.263 0.028 0.398
Sr 2i 0.262 0.519 0.907
Hg 2i 0.261 0.020 0.916
Pb 2i 0.275 0.516 0.433
O 2i 0.904 0.751 0.981
O 2i 0.509 0.317 0.701
O 2i 0.433 0.793 0.811
O 2i 0.893 0.260 0.438
Ba has 6 O at 2.50–2.92 Å; Sr has 6 O at 2.45–2.66 Å; Hg has 2 O at 1.99–2.01 Å; Pb has 3 O at 2.11–2.27 Å.

The relaxation of S26 on the coarser k-mesh, printed by the script:
step   energy/eV  volume/Å³  force/(eV/Å)  pressure/GPa  cycles
   1   -379.9936      314.7        0.4557         0.926      10
   2  -379.98172    321.014        0.4487         0.209      12
   3  -380.01288    315.742        0.0189         0.003      13

VASP's OSZICAR for S26, on the final 4×4×4 k-mesh:
       N       E                     dE             d eps       ncg     rms          rms(c)
DAV:   1    -0.380049871010E+03   -0.38005E+03   -0.43831E+00 10656   0.176E+01    0.146E+01
DAV:   2    -0.380016448465E+03    0.33423E-01   -0.34199E-01 12472   0.544E+00    0.919E+00
DAV:   3    -0.380016465790E+03   -0.17325E-04   -0.11785E-01 13000   0.252E+00    0.184E+00
DAV:   4    -0.380012584862E+03    0.38809E-02   -0.24791E-02 12600   0.142E+00    0.809E-01
DAV:   5    -0.380012810479E+03   -0.22562E-03   -0.17591E-03 13264   0.303E-01    0.361E-01
DAV:   6    -0.380012852951E+03   -0.42472E-04   -0.25666E-04 13480   0.117E-01    0.214E-01
DAV:   7    -0.380012861337E+03   -0.83856E-05   -0.52832E-05 11208   0.645E-02    0.632E-02
DAV:   8    -0.380012862266E+03   -0.92893E-06   -0.76596E-06  6128   0.295E-02
   1 F= -.38001286E+03 E0= -.38001286E+03  d E =-.123855E-25

S86, as DFT relaxed it:
P-1; a 6.539, b 7.023, c 7.889, α 98.3, β 103.0, γ 115.0
Ba 2i 0.491 0.226 0.880
Sr 2i 0.151 0.891 0.384
Hg 2i 0.656 0.407 0.382
Pb 2i 0.922 0.753 0.859
O 2i 0.237 0.004 0.098
O 2i 0.245 0.447 0.806
O 2i 0.081 0.908 0.675
O 2i 0.550 0.248 0.562
Ba has 6 O at 2.59–2.85 Å; Sr has 6 O at 2.43–2.62 Å; Hg has 2 O at 2.00 Å; Pb has 3 O at 2.13–2.36 Å.

The relaxation of S86 on the coarser k-mesh, printed by the script:
step   energy/eV  volume/Å³  force/(eV/Å)  pressure/GPa  cycles
   1  -380.01326    309.027        0.4155         0.942      11
   2  -380.00453    302.841        0.4319         1.597      12
   3  -380.03762    308.392        0.0317        -0.016      12
   4  -380.03825    307.915        0.0105         0.017      16

VASP's OSZICAR for S86, on the final 4×4×3 k-mesh:
       N       E                     dE             d eps       ncg     rms          rms(c)
DAV:   1    -0.380092157799E+03   -0.38009E+03   -0.45805E+00  7632   0.179E+01    0.140E+01
DAV:   2    -0.380040787518E+03    0.51370E-01   -0.37083E-01  8792   0.609E+00    0.891E+00
DAV:   3    -0.380041793259E+03   -0.10057E-02   -0.13834E-01  9320   0.285E+00    0.150E+00
DAV:   4    -0.380037869401E+03    0.39239E-02   -0.30005E-02  8792   0.164E+00    0.912E-01
DAV:   5    -0.380038114567E+03   -0.24517E-03   -0.21314E-03  9416   0.338E-01    0.506E-01
DAV:   6    -0.380038166864E+03   -0.52297E-04   -0.26701E-04  9584   0.116E-01    0.243E-01
DAV:   7    -0.380038168710E+03   -0.18464E-05   -0.60580E-05  8464   0.727E-02    0.878E-02
DAV:   8    -0.380038169244E+03   -0.53398E-06   -0.84364E-06  4624   0.327E-02
   1 F= -.38003817E+03 E0= -.38003817E+03  d E =-.977330E-12

BaHgO2, as DFT relaxed it:
R-3m; a 4.090, b 4.090, c 19.395, α 90.0, β 90.0, γ 120.0
Ba 3b 0.333 0.667 0.167
Hg 3a 0.000 0.000 0.000
O 6c 0.000 0.000 0.101
Ba has 6 O at 2.68 Å; Hg has 2 O at 1.96 Å.

The relaxation of BaHgO2 on the coarser k-mesh, printed by the script:
step  energy/eV  volume/Å³  force/(eV/Å)  pressure/GPa  cycles
   1  -94.75241     95.926         0.078        -0.953       9
   2  -94.76002     94.017        0.0775        -0.029      11
   3  -94.76048     93.677        0.0036         0.027      12

VASP's OSZICAR for BaHgO2, on the final 7×7×4 k-mesh:
       N       E                     dE             d eps       ncg     rms          rms(c)
DAV:   1    -0.947834432915E+02   -0.94783E+02   -0.10407E+00  6264   0.103E+01    0.164E+00
DAV:   2    -0.947619413574E+02    0.21502E-01   -0.11890E-01  7472   0.370E+00    0.833E-01
DAV:   3    -0.947608167457E+02    0.11246E-02   -0.89682E-03  6392   0.992E-01    0.514E-01
DAV:   4    -0.947605206023E+02    0.29614E-03   -0.24531E-03  6908   0.472E-01    0.623E-02
DAV:   5    -0.947605211034E+02   -0.50106E-06   -0.27798E-04  7456   0.172E-01    0.544E-02
DAV:   6    -0.947605242983E+02   -0.31949E-05   -0.31409E-05  6840   0.608E-02    0.290E-02
DAV:   7    -0.947605268295E+02   -0.25312E-05   -0.65150E-06  5952   0.213E-02    0.110E-02
DAV:   8    -0.947605276509E+02   -0.82137E-06   -0.76793E-07  4896   0.861E-03
   1 F= -.94760528E+02 E0= -.94760528E+02  d E =-.951148E-87

SrPbO2, as DFT relaxed it:
P21/m; a 6.518, b 3.529, c 6.862, α 90.0, β 102.3, γ 90.0
Sr 2e 0.754 0.250 0.569
Pb 2e 0.243 0.250 0.888
O 2e 0.041 0.750 0.726
O 2e 0.412 0.250 0.654
Sr has 6 O at 2.43–2.65 Å; Pb has 3 O at 2.13–2.34 Å.

The relaxation of SrPbO2 on the coarser k-mesh, printed by the script:
step   energy/eV  volume/Å³  force/(eV/Å)  pressure/GPa  cycles
   1  -190.25205    167.966        0.1015        -0.968      10
   2  -190.27162    164.617        0.1278        -0.645      13
   3  -190.29528    160.058        0.1432        -0.201      12
   4  -190.30804    155.804        0.1283         0.211      12
   5  -190.31025    153.599        0.0617         0.273      14
   6  -190.31208     154.18        0.0185         0.037      19

VASP's OSZICAR for SrPbO2, on the final 7×4×4 k-mesh:
       N       E                     dE             d eps       ncg     rms          rms(c)
DAV:   1    -0.190355653592E+03   -0.19036E+03   -0.19465E+00  6256   0.193E+01    0.194E+01
DAV:   2    -0.190319762270E+03    0.35891E-01   -0.21231E-01  7152   0.673E+00    0.114E+01
DAV:   3    -0.190314238839E+03    0.55234E-02   -0.10588E-01  6896   0.498E+00    0.122E+00
DAV:   4    -0.190312741915E+03    0.14969E-02   -0.16085E-02  6760   0.141E+00    0.604E-01
DAV:   5    -0.190312781198E+03   -0.39283E-04   -0.23547E-03  7232   0.493E-01    0.255E-01
DAV:   6    -0.190312777759E+03    0.34387E-05   -0.32600E-04  7832   0.254E-01    0.583E-02
DAV:   7    -0.190312767328E+03    0.10431E-04   -0.66913E-05  7048   0.874E-02    0.417E-02
DAV:   8    -0.190312769417E+03   -0.20890E-05   -0.11524E-05  4972   0.315E-02
   1 F= -.19031277E+03 E0= -.19031277E+03  d E =-.844798E-18

BaSrPb2O6, as DFT relaxed it:
Pmc21; a 8.466, b 5.969, c 6.010, α 90.0, β 90.0, γ 90.0
Ba 2a 0.000 0.258 0.969
Sr 2b 0.500 0.244 0.041
Pb 4c 0.745 0.250 0.500
O 4c 0.698 0.039 0.786
O 4c 0.219 0.458 0.207
O 2a 0.000 0.186 0.506
O 2b 0.500 0.341 0.463
Ba has 8 O at 2.62–3.07 Å; Sr has 8 O at 2.52–2.88 Å; Pb has 6 O at 2.15–2.19 Å.

The relaxation of BaSrPb2O6 on the coarser k-mesh, printed by the script:
step   energy/eV  volume/Å³  force/(eV/Å)  pressure/GPa  cycles
   1  -424.77927    307.238        0.0424        -1.386       9
   2  -424.79575    303.732        0.0038         0.004      13

VASP's OSZICAR for BaSrPb2O6, on the final 4×4×3 k-mesh:
       N       E                     dE             d eps       ncg     rms          rms(c)
DAV:   1    -0.424900965115E+03   -0.42490E+03   -0.62196E+00  6656   0.218E+01    0.173E+01
DAV:   2    -0.424795577513E+03    0.10539E+00   -0.52936E-01  7576   0.958E+00    0.113E+01
DAV:   3    -0.424805621454E+03   -0.10044E-01   -0.14321E-01  7008   0.251E+00    0.246E+00
DAV:   4    -0.424802061685E+03    0.35598E-02   -0.18680E-02  7336   0.153E+00    0.101E+00
DAV:   5    -0.424802548170E+03   -0.48649E-03   -0.56959E-03  7136   0.402E-01    0.474E-01
DAV:   6    -0.424802312240E+03    0.23593E-03   -0.13011E-03  7400   0.375E-01    0.432E-02
DAV:   7    -0.424802323337E+03   -0.11097E-04   -0.25077E-04  6726   0.110E-01    0.376E-02
DAV:   8    -0.424802323816E+03   -0.47859E-06   -0.11055E-05  4000   0.335E-02
   1 F= -.42480232E+03 E0= -.42480232E+03  d E =-.633628E-14

Ba4Pb3O10, as DFT relaxed it:
P1; a 4.294, b 4.294, c 15.449, α 98.0, β 98.0, γ 90.0
Ba 0.698 0.700 0.406
Ba 0.564 0.567 0.139
Ba 0.292 0.294 0.594
Ba 0.425 0.428 0.861
Pb 0.995 0.997 0.000
Pb 0.853 0.855 0.717
Pb 0.136 0.139 0.283
O 0.135 0.637 0.280
O 0.355 0.857 0.720
O 0.924 0.926 0.859
O 0.782 0.784 0.575
O 0.065 0.067 0.141
O 0.495 0.997 0.000
O 0.635 0.137 0.280
O 0.855 0.357 0.720
O 0.995 0.497 0.000
O 0.207 0.209 0.425
Ba has 9 or 12 O at 2.56–3.05 Å; Pb has 6 O at 2.14–2.15 Å.

The relaxation of Ba4Pb3O10 on the coarser k-mesh, printed by the script:
step   energy/eV  volume/Å³  force/(eV/Å)  pressure/GPa  cycles
   1  -369.36543    283.323        0.1156        -1.548       8
   2  -369.39042    279.311        0.0103         0.022      11

VASP's OSZICAR for Ba4Pb3O10, on the final 8×8×3 k-mesh:
       N       E                     dE             d eps       ncg     rms          rms(c)
DAV:   1    -0.369375641770E+03   -0.36938E+03   -0.39545E+00 26120   0.181E+01    0.169E+00
DAV:   2    -0.369396125606E+03   -0.20484E-01   -0.41325E-01 33016   0.506E+00    0.974E-01
DAV:   3    -0.369392741667E+03    0.33839E-02   -0.37348E-02 31328   0.130E+00    0.333E-01
DAV:   4    -0.369393291648E+03   -0.54998E-03   -0.54811E-03 34696   0.739E-01    0.117E-01
DAV:   5    -0.369393407285E+03   -0.11564E-03   -0.50123E-04 33120   0.217E-01    0.515E-02
DAV:   6    -0.369393445957E+03   -0.38671E-04   -0.11150E-04 33248   0.109E-01    0.107E-02
DAV:   7    -0.369393446763E+03   -0.80578E-06   -0.78649E-06 16560   0.376E-02
   1 F= -.36939345E+03 E0= -.36939217E+03  d E =-.255385E-02

SrPbO3, as DFT relaxed it:
Pnma; a 5.999, b 8.334, c 5.858, α 90.0, β 90.0, γ 90.0
Sr 4c 0.050 0.750 0.487
Pb 4a 0.000 0.500 0.000
O 4c 0.464 0.750 0.598
O 8d 0.796 0.949 0.299
Sr has 8 O at 2.48–2.96 Å; Pb has 6 O at 2.17–2.18 Å.

The relaxation of SrPbO3 on the coarser k-mesh, printed by the script:
step   energy/eV  volume/Å³  force/(eV/Å)  pressure/GPa  cycles
   1  -409.46704     296.12        0.0349        -1.356       8
   2  -409.48107    292.902        0.0061         0.001      13

VASP's OSZICAR for SrPbO3, on the final 4×4×3 k-mesh:
       N       E                     dE             d eps       ncg     rms          rms(c)
DAV:   1    -0.409472676303E+03   -0.40947E+03   -0.36783E+00  6092   0.151E+01    0.221E+01
DAV:   2    -0.409486780266E+03   -0.14104E-01   -0.27940E-01  7224   0.322E+00    0.148E+01
DAV:   3    -0.409495135700E+03   -0.83554E-02   -0.12051E-01  6648   0.187E+00    0.703E+00
DAV:   4    -0.409487642563E+03    0.74931E-02   -0.25629E-02  7160   0.105E+00    0.722E-01
DAV:   5    -0.409487329852E+03    0.31271E-03   -0.48586E-03  7712   0.442E-01    0.845E-01
DAV:   6    -0.409487248783E+03    0.81069E-04   -0.73454E-04  7008   0.222E-01    0.565E-01
DAV:   7    -0.409487240043E+03    0.87401E-05   -0.83914E-05  4912   0.553E-02    0.787E-02
DAV:   8    -0.409487241827E+03   -0.17841E-05   -0.44479E-06  3536   0.322E-02
   1 F= -.40948724E+03 E0= -.40948724E+03  d E =-.106620E-38

PbO, as DFT relaxed it:
P4/nmm (origin choice 1); a 3.985, b 3.985, c 5.025, α 90.0, β 90.0, γ 90.0
Pb 2c 0.500 0.000 0.236
O 2a 0.500 0.500 0.000
Pb has 4 O at 2.32 Å.

The relaxation of PbO on the coarser k-mesh, printed by the script:
step   energy/eV  volume/Å³  force/(eV/Å)  pressure/GPa  cycles
   1  -127.69711     84.921        0.1228        -0.824       8
   2   -127.7068     83.228        0.1306        -0.402      10
   3  -127.71627     79.609        0.0481         0.247      10
   4  -127.71657     79.813        0.0018         0.007      11

VASP's OSZICAR for PbO, on the final 6×6×5 k-mesh:
       N       E                     dE             d eps       ncg     rms          rms(c)
DAV:   1    -0.127782765848E+03   -0.12778E+03   -0.16720E+00  4128   0.115E+01    0.154E+00
DAV:   2    -0.127721828170E+03    0.60938E-01   -0.56727E-01  5248   0.476E+00    0.696E-01
DAV:   3    -0.127719608902E+03    0.22193E-02   -0.31322E-02  4032   0.145E+00    0.335E-01
DAV:   4    -0.127719691566E+03   -0.82664E-04   -0.67646E-03  4784   0.773E-01    0.940E-02
DAV:   5    -0.127719535571E+03    0.15600E-03   -0.10456E-03  4816   0.357E-01    0.335E-02
DAV:   6    -0.127719552179E+03   -0.16608E-04   -0.11076E-04  4112   0.795E-02    0.119E-02
DAV:   7    -0.127719550937E+03    0.12424E-05   -0.59169E-06  4224   0.252E-02    0.138E-03
DAV:   8    -0.127719551581E+03   -0.64458E-06   -0.41376E-07  2656   0.421E-03
   1 F= -.12771955E+03 E0= -.12771955E+03  d E =-.124614E-24

HgO, as DFT relaxed it:
Pnma; a 6.643, b 5.510, c 3.526, α 90.0, β 90.0, γ 90.0
Hg 4c 0.615 0.750 0.749
O 4c 0.864 0.750 0.085
Hg has 2 O at 2.03–2.04 Å.

The relaxation of HgO on the coarser k-mesh, printed by the script:
step   energy/eV  volume/Å³  force/(eV/Å)  pressure/GPa  cycles
   1  -221.35669    133.957        0.0763        -1.792       9
   2  -221.37649    131.292        0.0732        -1.032      11
   3  -221.39059    128.233        0.0065         0.202      13
   4  -221.39096    128.588        0.0019         0.152      13
   5  -221.39083    129.062        0.0023        -0.042      12

VASP's OSZICAR for HgO, on the final 7×4×4 k-mesh:
       N       E                     dE             d eps       ncg     rms          rms(c)
DAV:   1    -0.221415066705E+03   -0.22142E+03   -0.15884E+00  6824   0.135E+01    0.219E+00
DAV:   2    -0.221392512937E+03    0.22554E-01   -0.14449E-01  8128   0.366E+00    0.125E+00
DAV:   3    -0.221391704607E+03    0.80833E-03   -0.10939E-02  7768   0.140E+00    0.513E-01
DAV:   4    -0.221391571856E+03    0.13275E-03   -0.11739E-03  7304   0.272E-01    0.102E-01
DAV:   5    -0.221391577760E+03   -0.59043E-05   -0.22545E-04  7704   0.161E-01    0.442E-02
DAV:   6    -0.221391578763E+03   -0.10030E-05   -0.20376E-05  5808   0.563E-02
   1 F= -.22139158E+03 E0= -.22139158E+03  d E =-.292805-116

BaO, as DFT relaxed it:
Fm-3m; a 5.522, b 5.522, c 5.522, α 90.0, β 90.0, γ 90.0
Ba 4a 0.000 0.000 0.000
O 4b 0.500 0.000 0.000
Ba has 6 O at 2.76 Å.

The relaxation of BaO on the coarser k-mesh, printed by the script:
step  energy/eV  volume/Å³  force/(eV/Å)  pressure/GPa  cycles
   1   -38.7773     42.511             0        -0.786      10
   2  -38.77823     42.097             0        -0.036      10

VASP's OSZICAR for BaO, on the final 7×7×7 k-mesh:
       N       E                     dE             d eps       ncg     rms          rms(c)
DAV:   1    -0.391787961624E+02   -0.39179E+02   -0.45506E+00  1840   0.563E+00    0.391E+00
DAV:   2    -0.388038420495E+02    0.37495E+00   -0.31919E+00  1936   0.735E+00    0.147E+00
DAV:   3    -0.387804050040E+02    0.23437E-01   -0.15324E-01  1808   0.183E+00    0.409E-01
DAV:   4    -0.387784434870E+02    0.19615E-02   -0.74003E-03  2080   0.539E-01    0.731E-02
DAV:   5    -0.387785031527E+02   -0.59666E-04   -0.31698E-04  1760   0.853E-02    0.468E-02
DAV:   6    -0.387785516411E+02   -0.48488E-04   -0.75478E-05  1984   0.454E-02    0.230E-02
DAV:   7    -0.387785424053E+02    0.92358E-05   -0.14511E-05  1824   0.151E-02    0.677E-03
DAV:   8    -0.387785419231E+02    0.48227E-06   -0.13348E-06  1968   0.586E-03
   1 F= -.38778542E+02 E0= -.38778542E+02  d E =-.312846E-38

SrO, as DFT relaxed it:
Fm-3m; a 5.142, b 5.142, c 5.142, α 90.0, β 90.0, γ 90.0
Sr 4b 0.500 0.000 0.000
O 4a 0.000 0.000 0.000
Sr has 6 O at 2.57 Å.

The relaxation of SrO on the coarser k-mesh, printed by the script:
step  energy/eV  volume/Å³  force/(eV/Å)  pressure/GPa  cycles
   1   -31.4027     34.426             0         -1.19       8
   2  -31.40432     33.981             0         0.037      11

VASP's OSZICAR for SrO, on the final 8×8×8 k-mesh:
       N       E                     dE             d eps       ncg     rms          rms(c)
DAV:   1    -0.314971178355E+02   -0.31497E+02   -0.17683E+00  1856   0.416E+00    0.125E+01
DAV:   2    -0.314091922687E+02    0.87926E-01   -0.71732E-01  2880   0.352E+00    0.652E+00
DAV:   3    -0.314056454345E+02    0.35468E-02   -0.54364E-02  2688   0.120E+00    0.273E+00
DAV:   4    -0.314043611491E+02    0.12843E-02   -0.92427E-03  2544   0.352E-01    0.147E-01
DAV:   5    -0.314043638633E+02   -0.27142E-05   -0.33244E-04  2048   0.944E-02    0.320E-01
DAV:   6    -0.314043641973E+02   -0.33393E-06   -0.96079E-06  2560   0.217E-02    0.788E-02
DAV:   7    -0.314043655361E+02   -0.13389E-05   -0.21850E-06  2256   0.706E-03    0.298E-03
DAV:   8    -0.314043655366E+02   -0.47908E-09   -0.13108E-07  1744   0.201E-03
   1 F= -.31404366E+02 E0= -.31404366E+02  d E =-.392627E-41

BaPbO2, as DFT relaxed it:
P21/c; a 5.288, b 10.978, c 5.462, α 90.0, β 92.1, γ 90.0
Ba 4e 0.987 0.627 0.247
Pb 4e 0.493 0.627 0.740
O 4e 0.476 0.676 0.137
O 4e 0.914 0.877 0.254
Ba has 6 O at 2.71–2.80 Å; Pb has 3 O at 2.22–2.25 Å.

The relaxation of BaPbO2 on the coarser k-mesh, printed by the script:
step   energy/eV  volume/Å³  force/(eV/Å)  pressure/GPa  cycles
   1  -411.61378    323.888        0.0388        -1.123      10
   2  -411.63859    317.452        0.0408        -0.047      12
   3  -411.64347    316.891         0.008         0.023      12

VASP's OSZICAR for BaPbO2, on the final 5×4×2 k-mesh:
       N       E                     dE             d eps       ncg     rms          rms(c)
DAV:   1    -0.411839458351E+03   -0.41184E+03   -0.67952E+00  7072   0.230E+01    0.386E+00
DAV:   2    -0.411600491027E+03    0.23897E+00   -0.11531E+00  7976   0.117E+01    0.108E+00
DAV:   3    -0.411605872012E+03   -0.53810E-02   -0.16443E-01  6856   0.246E+00    0.605E-01
DAV:   4    -0.411604738395E+03    0.11336E-02   -0.25901E-02  7792   0.105E+00    0.318E-01
DAV:   5    -0.411604218499E+03    0.51990E-03   -0.45975E-03  7408   0.672E-01    0.982E-02
DAV:   6    -0.411604302899E+03   -0.84400E-04   -0.17541E-03  7824   0.250E-01    0.555E-02
DAV:   7    -0.411604302593E+03    0.30544E-06   -0.43283E-04  7224   0.210E-01    0.237E-02
DAV:   8    -0.411604294534E+03    0.80595E-05   -0.38333E-05  5376   0.723E-02    0.823E-03
DAV:   9    -0.411604293996E+03    0.53745E-06   -0.17795E-05  4864   0.321E-02
   1 F= -.41160429E+03 E0= -.41160429E+03  d E =-.604354E-57

SrHgO2, as DFT relaxed it:
R-3m; a 3.803, b 3.803, c 19.045, α 90.0, β 90.0, γ 120.0
Sr 3b 0.333 0.667 0.167
Hg 3a 0.000 0.000 0.000
O 6c 0.667 0.333 0.230
Sr has 6 O at 2.51 Å; Hg has 2 O at 1.96 Å.

The relaxation of SrHgO2 on the coarser k-mesh, printed by the script:
step  energy/eV  volume/Å³  force/(eV/Å)  pressure/GPa  cycles
   1   -87.2793     81.235        0.0333        -1.054       8
   2  -87.28568      79.62        0.0325         0.077      11
   3  -87.28584     79.508        0.0007         0.048      12

VASP's OSZICAR for SrHgO2, on the final 7×7×4 k-mesh:
       N       E                     dE             d eps       ncg     rms          rms(c)
DAV:   1    -0.873637577978E+02   -0.87364E+02   -0.98271E-01  5352   0.935E+00    0.148E+01
DAV:   2    -0.872952446171E+02    0.68513E-01   -0.21597E-01  6992   0.493E+00    0.800E+00
DAV:   3    -0.872869050813E+02    0.83395E-02   -0.41493E-02  6112   0.220E+00    0.965E-01
DAV:   4    -0.872860974507E+02    0.80763E-03   -0.53608E-03  6512   0.903E-01    0.458E-01
DAV:   5    -0.872860699799E+02    0.27471E-04   -0.48190E-04  5980   0.195E-01    0.351E-01
DAV:   6    -0.872860882087E+02   -0.18229E-04   -0.13100E-04  6140   0.113E-01    0.136E-01
DAV:   7    -0.872860838087E+02    0.44000E-05   -0.45255E-05  6460   0.631E-02    0.209E-02
DAV:   8    -0.872860843680E+02   -0.55935E-06   -0.46691E-06  5328   0.197E-02
   1 F= -.87286084E+02 E0= -.87286084E+02  d E =-.102100-113
